# Excerpts of the DFT runs: Sn5PbCO4

Calculated with VASP (r²SCAN+rVV10).

The nominal charges in Sn5PbCO4 are Sn +2, Pb +2, C -4 and O -2.

VASP, the last line of OSZICAR for every state that had DFT:
polymorph S52, state S52, 44 atoms: 1 F= -.87584609E+03 E0= -.87583565E+03  d E =-.208805E-01
    E0 / atoms = -875.83565 / 44 = -19.90536 eV
polymorph F1, state F1-1, 44 atoms: 1 F= -.87573951E+03 E0= -.87572354E+03  d E =-.319299E-01
    E0 / atoms = -875.72354 / 44 = -19.90281 eV
polymorph F2, state F2-1, 44 atoms: 1 F= -.87570764E+03 E0= -.87569027E+03  d E =-.347248E-01
    E0 / atoms = -875.69027 / 44 = -19.90205 eV
polymorph S105, state S75, 44 atoms: 1 F= -.87568348E+03 E0= -.87565687E+03  d E =-.532161E-01
    E0 / atoms = -875.65687 / 44 = -19.90129 eV
polymorph F3, state F3-1, 44 atoms: 1 F= -.87566602E+03 E0= -.87564023E+03  d E =-.515844E-01
    E0 / atoms = -875.64023 / 44 = -19.90091 eV
polymorph S105, state S105, 44 atoms: 1 F= -.87564233E+03 E0= -.87561555E+03  d E =-.535538E-01
    E0 / atoms = -875.61555 / 44 = -19.90035 eV
polymorph S48, state S53, 44 atoms: 1 F= -.87562103E+03 E0= -.87560027E+03  d E =-.415276E-01
    E0 / atoms = -875.60027 / 44 = -19.90001 eV
polymorph F1, state F1-17, 44 atoms: 1 F= -.87561708E+03 E0= -.87559939E+03  d E =-.353881E-01
    E0 / atoms = -875.59939 / 44 = -19.89999 eV
polymorph S48, state S48, 44 atoms: 1 F= -.87561831E+03 E0= -.87559633E+03  d E =-.439554E-01
    E0 / atoms = -875.59633 / 44 = -19.89992 eV
polymorph F2, state F2-15, 44 atoms: 1 F= -.87561630E+03 E0= -.87559449E+03  d E =-.436193E-01
    E0 / atoms = -875.59449 / 44 = -19.89987 eV
polymorph F3, state F3-22, 44 atoms: 1 F= -.87555850E+03 E0= -.87553357E+03  d E =-.498525E-01
    E0 / atoms = -875.53357 / 44 = -19.89849 eV
polymorph F1, state F1-209, 44 atoms: 1 F= -.87545796E+03 E0= -.87543964E+03  d E =-.366414E-01
    E0 / atoms = -875.43964 / 44 = -19.89636 eV
polymorph F2, state F2-173, 44 atoms: 1 F= -.87540795E+03 E0= -.87538292E+03  d E =-.500510E-01
    E0 / atoms = -875.38292 / 44 = -19.89507 eV
polymorph F3, state F3-199, 44 atoms: 1 F= -.87539424E+03 E0= -.87536927E+03  d E =-.499417E-01
    E0 / atoms = -875.36927 / 44 = -19.89476 eV
polymorph F1, state F1-594, 44 atoms: 1 F= -.87533994E+03 E0= -.87532258E+03  d E =-.347219E-01
    E0 / atoms = -875.32258 / 44 = -19.89370 eV
polymorph F1, state F1-SQS, 44 atoms: 1 F= -.87530923E+03 E0= -.87529058E+03  d E =-.373011E-01
    E0 / atoms = -875.29058 / 44 = -19.89297 eV
polymorph F2, state F2-451, 44 atoms: 1 F= -.87521770E+03 E0= -.87520324E+03  d E =-.289060E-01
    E0 / atoms = -875.20324 / 44 = -19.89098 eV
polymorph F3, state F3-398, 44 atoms: 1 F= -.87517843E+03 E0= -.87515794E+03  d E =-.409832E-01
    E0 / atoms = -875.15794 / 44 = -19.88995 eV
polymorph S140, state S133, 22 atoms: 1 F= -.43750623E+03 E0= -.43750035E+03  d E =-.117598E-01
    E0 / atoms = -437.50035 / 22 = -19.88638 eV
polymorph S291, state S291, 22 atoms: 1 F= -.43749131E+03 E0= -.43748524E+03  d E =-.121385E-01
    E0 / atoms = -437.48524 / 22 = -19.88569 eV
polymorph S140, state S140, 44 atoms: 1 F= -.87496039E+03 E0= -.87494678E+03  d E =-.272069E-01
    E0 / atoms = -874.94678 / 44 = -19.88515 eV
polymorph S219, state S219, 22 atoms: 1 F= -.43747332E+03 E0= -.43746739E+03  d E =-.118693E-01
    E0 / atoms = -437.46739 / 22 = -19.88488 eV
polymorph S252, state S252, 22 atoms: 1 F= -.43747057E+03 E0= -.43746471E+03  d E =-.117250E-01
    E0 / atoms = -437.46471 / 22 = -19.88476 eV
polymorph S258, state S258, 44 atoms: 1 F= -.87491343E+03 E0= -.87490053E+03  d E =-.258064E-01
    E0 / atoms = -874.90053 / 44 = -19.88410 eV
polymorph S299, state S299, 22 atoms: 1 F= -.43744963E+03 E0= -.43744344E+03  d E =-.123707E-01
    E0 / atoms = -437.44344 / 22 = -19.88379 eV
polymorph S363, state S363, 22 atoms: 1 F= -.43743990E+03 E0= -.43743416E+03  d E =-.114676E-01
    E0 / atoms = -437.43416 / 22 = -19.88337 eV
polymorph S585, state S585, 22 atoms: 1 F= -.43736830E+03 E0= -.43736095E+03  d E =-.146922E-01
    E0 / atoms = -437.36095 / 22 = -19.88004 eV
polymorph S532, state S532, 22 atoms: 1 F= -.43724806E+03 E0= -.43723742E+03  d E =-.212797E-01
    E0 / atoms = -437.23742 / 22 = -19.87443 eV

VASP's OSZICAR for state S52:
       N       E                     dE             d eps       ncg     rms          rms(c)
DAV:   1    -0.876009394850E+03   -0.87601E+03   -0.10569E+01 31528   0.408E+01    0.288E+00
DAV:   2    -0.875815897585E+03    0.19350E+00   -0.26091E+00 33960   0.251E+01    0.201E+00
DAV:   3    -0.875790713976E+03    0.25184E-01   -0.78456E-01 33952   0.214E+01    0.111E+00
DAV:   4    -0.875839578556E+03   -0.48865E-01   -0.45041E-01 34080   0.738E+00    0.617E-01
DAV:   5    -0.875846139145E+03   -0.65606E-02   -0.74565E-02 32720   0.363E+00    0.276E-01
DAV:   6    -0.875847167293E+03   -0.10281E-02   -0.20332E-02 33000   0.166E+00    0.129E-01
DAV:   7    -0.875846810726E+03    0.35657E-03   -0.54910E-03 31712   0.838E-01    0.948E-02
DAV:   8    -0.875846481814E+03    0.32891E-03   -0.17905E-03 32120   0.430E-01    0.649E-02
DAV:   9    -0.875846305301E+03    0.17651E-03   -0.36045E-04 30712   0.244E-01    0.405E-02
DAV:  10    -0.875846094389E+03    0.21091E-03   -0.11918E-04 22488   0.118E-01    0.136E-02
DAV:  11    -0.875846092364E+03    0.20247E-05   -0.18520E-05 14080   0.102E-01
   1 F= -.87584609E+03 E0= -.87583565E+03  d E =-.208805E-01

VASP's OUTCAR for state S52, positions and forces, with the atoms in the order C C C C O O O O O O O O O O O O O O O O Sn Sn Sn Sn Sn Sn Sn Sn Sn Sn Sn Sn Sn Sn Sn Sn Sn Sn Sn Sn Pb Pb Pb Pb:
 POSITION                                       TOTAL-FORCE (eV/Angst)
 -----------------------------------------------------------------------------------
      5.55175      6.16537      0.93726        -0.001837      0.000922     -0.007701
      5.71937      5.01826     12.84019        -0.005413     -0.004597      0.008123
      0.60525      1.45509      0.62743        -0.003929     -0.002460     -0.001476
      1.33420      5.92706      0.01968        -0.002666      0.004371     -0.000471
      5.90188      3.73313     12.87273        -0.001273     -0.000894     -0.004024
      5.31676      5.00760      0.43911        -0.003733      0.002580      0.005627
      5.03659      5.56662     13.78489         0.002179     -0.003729     -0.003871
      1.59484      1.88034      1.34323         0.014180      0.004944      0.003709
      6.15398      5.70322     11.85045         0.007384      0.007818     -0.012555
      6.05741      7.10450      0.15506        -0.004028     -0.002324      0.000159
      3.07448      4.24730      2.26066        -0.019196     -0.007530      0.006867
      5.04903     10.12883     11.76050        -0.003659     -0.005197     -0.013660
      1.80457      7.83612     13.73100         0.006109     -0.007501     -0.004036
      0.44834      0.17007      0.52539         0.004358     -0.006934     -0.008491
      1.29869      6.41982      1.20460        -0.007155      0.003588      0.005430
      5.31479      6.47684      2.13386         0.003449      0.000911      0.002592
      2.28446      9.77620     12.75905        -0.003628      0.000666     -0.000426
      7.26259      2.26520      0.09351        -0.013463      0.007592     -0.000168
      3.42052      8.27789      0.58178         0.002497     -0.002839     -0.001525
      7.01260      8.28826     11.68896        -0.000362      0.000003      0.002072
      7.13487     10.39271     11.67788         0.005916      0.007090      0.004991
      3.64971     11.54400     12.31997        -0.000505     -0.004208      0.003121
      1.08554      3.91160      2.08442        -0.000730     -0.000317     -0.011024
      4.87732      3.38844      1.87540         0.008541     -0.003238      0.002862
      5.15563      7.93105      8.73220         0.035989     -0.027720      0.003241
      1.35934      3.55699      5.97595         0.039804     -0.119679     -0.005063
      7.18202     10.37333      7.73602         0.017431     -0.014937      0.007082
      5.40392      4.03136      5.88998        -0.032891     -0.021336     -0.022919
      7.37169      1.15854      4.72115         0.013679     -0.010940     -0.007977
      1.80639      8.63648      9.06294        -0.031574      0.044432     -0.023630
      3.64141      1.85018      4.73501        -0.043504      0.031644     -0.003593
      0.82284      6.67554     11.86201         0.001119     -0.002312      0.009057
      4.89128      7.96926     11.81585        -0.006599     -0.005858      0.012465
      5.33163      8.91397      1.21486         0.001286      0.005074      0.006563
      1.95368      8.34450      2.02742         0.006432      0.002313     -0.007621
      3.65859     10.61195      7.75704         0.058696     -0.001672      0.008051
      5.22440      8.43748      5.75479        -0.064757      0.068378      0.002022
      3.47112      5.79594      7.58605        -0.031284      0.017937     -0.000203
      7.51459      6.32583      7.78443         0.016931      0.120661      0.040505
      1.90096      8.18817      6.06162         0.015101     -0.039083      0.014915
      5.46099      3.76067      9.02747        -0.039998     -0.068509      0.015625
      7.21659      6.17540      4.61434         0.042022      0.024515     -0.042003
      1.52692      3.90823      9.10795        -0.013797      0.013217      0.010372
      3.34217      5.78921      4.22194         0.032879     -0.004843      0.006985
 -----------------------------------------------------------------------------------
    total drift:                               -0.003724      0.001376      0.009267
